# Powder patterns and thermal motion: Sr2HSN, polymorph S8

DFT here is VASP in r²SCAN+rVV10.

The nominal charges in Sr2HSN are Sr +2, H +1, S -2 and N -3.

Conventional cell of polymorph S8 at 300 K, from DFT's static cell and the learned potential's expansion by zero-point and thermal motion together
| Space group | a (Å) | b | c | α (°) | β | γ |
| --- | --- | --- | --- | --- | --- | --- |
| Pm | 6.020 | 4.038 | 16.168 | 90.0 | 92.6 | 90.0 |

Its highest X-ray peaks from 2θ = 3.1° to 70°, simulated for a wavelength of 1.5406 Å and lines 0.12° wide, each given by the reflection that adds the most at its top, and how far the learned potential's own cell would shift that
| h k l | d (Å) | 2θ (°) | Peak's height (highest = 100) | Shift in 2θ (°) |
| --- | --- | --- | --- | --- |
| 1 1 0 | 3.352 | 26.57 | 46 | 0.07 |
| 2 0 0 | 3.007 | 29.69 | 40 | 0.09 |
| 0 1 4 | 2.855 | 31.30 | 100 | 0.08 |
| 2 1 −4 | 2.104 | 42.95 | 23 | 0.15 |
| 2 1 4 | 2.038 | 44.41 | 24 | 0.10 |
| 0 2 0 | 2.019 | 44.86 | 31 | 0.11 |

Mean square displacements in S8 at 300 K, in the learned potential (Å²)
| H | N | S | Sr |
| --- | --- | --- | --- |
| 0.0345 | 0.0106 | 0.0088 | 0.0086 |

Limits and warnings
Texture, absorption, anomalous scattering and diffuse scattering are left out.
In S8 55% of the rms force at 100 K isn't harmonic, so its values at that temperature and above are rough.
No separate long-range electric term is added to the phonons, so the splitting of longitudinal from transverse optical modes is missing at Γ and rough near it.
Ordinary hydrogen gives neutrons a large incoherent background, and the deuteride's strengths would differ.
